# Local structure and the atoms' vibrations: CuBPbBr7, polymorph S11

The nominal charges in CuBPbBr7 are Cu +2, B +3, Pb +2 and Br -1.

Local structure and the atoms' vibrations of polymorph S11: near contacts, from the learned potential's harmonic phonons
| Pair | Contacts in the primitive cell | Mean length (Å) | Static variance (Å²) | Thermal σ² at 20 K (Å²) | At 300 K | Range of lengths (Å) | Range of σ² at 300 K |
| --- | --- | --- | --- | --- | --- | --- | --- |
| B–Br | 6 | 1.895 | 0.0000 | 0.0023 | 0.0026 | 1.888 to 1.898 | 0.0026 to 0.0027 |
| Cu–Br from 2.40 Å | 8 | 2.413 | 0.0001 | 0.0023 | 0.0055 | 2.401 to 2.428 | 0.0052 to 0.0060 |
| Cu–Br from 3.15 Å | 4 | 3.180 | 0.0009 | 0.0086 | 0.0642 | 3.150 to 3.211 | 0.0632 to 0.0653 |
| Pb–Br from 2.82 Å | 6 | 2.859 | 0.0012 | 0.0025 | 0.0101 | 2.821 to 2.906 | 0.0086 to 0.0121 |
| Pb–Br from 3.20 Å | 6 | 3.266 | 0.0058 | 0.0041 | 0.0260 | 3.197 to 3.372 | 0.0227 to 0.0309 |

The atoms' vibrations in S11, where β is the reduced partition function ratio for a nominal isotope one unit heavier than the element's mean mass
| Element | Kinetic energy at 300 K (meV) | Mean force constant (N/m) | 1000 ln β per mass unit at 300 K | At 600 K |
| --- | --- | --- | --- | --- |
| B | 67.07 | 294 | 92.66 | 26.57 |
| Cu | 41.02 | 115 | 1.34 | 0.34 |
| Br | 40.10 | 89 | 0.63 | 0.16 |
| Pb | 39.19 | 68 | 0.08 | 0.02 |

Limits and warnings
The motion is harmonic, so the peaks are symmetric. These values have no error bar of their own.
The potential has no spins, so magnetic order, its heat capacity and its coupling to the lattice are left out.
In S11 44% of the rms force at 300 K isn't harmonic, so its values at that temperature and above are rough.
No separate long-range electric term is added to the phonons, so the splitting of longitudinal from transverse optical modes is missing at Γ and rough near it.
Neutrons are strongly absorbed by natural B, and that absorption is left out.

Wall time and hardware
The phonons, the pair distributions and the neutron spectra together, in the learned potential, for S11 (20 atoms in the cell): 14 s on one H100 and 20 CPU cores, both shared with up to five other calculations.
